# A shear to the peak of the stress for F1: Zr5Se4Xe12N24Cl12

Its self-consistent runs, the preliminary ones and those for corrections included. Energies and band edges depend on the cutoff and k-points, and different programs and functionals share no zero. A gap that is reported also takes in k-points off these meshes
| Program | Functional | Cutoff (eV) | Cell | Å³/atom | k-points | Energy (eV) | Band edges on its mesh (eV) | Pressure (GPa) | Largest force (eV/Å) |
| --- | --- | --- | --- | --- | --- | --- | --- | --- | --- |
| Our DFT code | r2scan+rvv10 | 500 | Zr5N24Xe12Se4Cl12 | 31.422 | 6 | −130077.08734 | 0.2428 2.3917 | −0.000 | 0.0010 |
| Our DFT code | r2scan+rvv10 | 500 | Zr5N24Xe12Se4Cl12 | 31.422 | 14 | −130077.08731 | 0.2498 2.3913 | −0.000 | 0.0010 |
| Our DFT code | r2scan+rvv10 | 500 | Zr5N24Xe12Se4Cl12 | 31.422 | 7 | −130077.08628 | 0.2409 2.4172 | 0.002 | 0.0004 |
| Our DFT code | r2scan+rvv10 | 500 | Zr5N24Xe12Se4Cl12 | 31.736 | 7 | −130077.07769 | 0.1704 2.3590 | −0.075 | 0.0004 |
| Our DFT code | r2scan+rvv10 | 500 | Zr5N24Xe12Se4Cl12 | 31.736 | 7 | −130077.08099 | 0.1598 2.3386 | −0.055 | 0.0012 |
| Our DFT code | r2scan+rvv10 | 500 | Zr5N24Xe12Se4Cl12 | 31.736 | 7 | −130077.08197 | 0.1623 2.3429 | −0.042 | 0.0007 |
| Our DFT code | r2scan+rvv10 | 500 | Zr5N24Xe12Se4Cl12 | 31.422 | 7 | −130077.08383 | 0.2423 2.4180 | 0.013 | 0.0003 |
| Our DFT code | r2scan+rvv10 | 500 | Zr5N24Xe12Se4Cl12 | 31.422 | 7 | −130077.08481 | 0.2400 2.4167 | 0.002 | 0.0004 |
| Our DFT code | r2scan+rvv10 | 500 | Zr5N24Xe12Se4Cl12 | 31.432 | 7 | −130077.08638 | 0.2384 2.4149 | 0.000 | 0.0011 |
| Our DFT code | r2scan+rvv10 | 500 | Zr5N24Xe12Se4Cl12 | 31.463 | 7 | −130077.07143 | 0.2437 2.4078 | 0.005 | 0.0008 |
| Our DFT code | r2scan+rvv10 | 500 | Zr5N24Xe12Se4Cl12 | 31.486 | 7 | −130077.07158 | 0.2383 2.4036 | −0.000 | 0.0011 |
| Our DFT code | r2scan+rvv10 | 500 | Zr5N24Xe12Se4Cl12 | 31.558 | 7 | −130077.02458 | 0.2404 2.3973 | 0.006 | 0.0003 |
| Our DFT code | r2scan+rvv10 | 500 | Zr5N24Xe12Se4Cl12 | 31.578 | 7 | −130077.02510 | 0.2363 2.3946 | −0.002 | 0.0006 |
| Our DFT code | r2scan+rvv10 | 500 | Zr5N24Xe12Se4Cl12 | 31.566 | 7 | −130077.02552 | 0.2373 2.3972 | −0.005 | 0.0002 |
| Our DFT code | r2scan+rvv10 | 500 | Zr5N24Xe12Se4Cl12 | 31.524 | 7 | −130077.02713 | 0.2394 2.4064 | −0.013 | 0.0004 |
| Our DFT code | r2scan+rvv10 | 500 | Zr5N24Xe12Se4Cl12 | 31.459 | 7 | −130077.02737 | 0.2550 2.4271 | −0.017 | 0.0002 |
| Our DFT code | r2scan+rvv10 | 500 | Zr5N24Xe12Se4Cl12 | 31.469 | 7 | −130077.02932 | 0.2489 2.4173 | −0.006 | 0.0001 |
| Our DFT code | r2scan+rvv10 | 500 | Zr5N24Xe12Se4Cl12 | 31.450 | 7 | −130077.02962 | 0.2520 2.4198 | −0.000 | 0.0001 |
| Our DFT code | r2scan+rvv10 | 500 | Zr5N24Xe12Se4Cl12 | 31.414 | 7 | −130076.97542 | 0.2736 2.4469 | 0.011 | 0.0001 |
| Our DFT code | r2scan+rvv10 | 500 | Zr5N24Xe12Se4Cl12 | 31.521 | 7 | −130076.98846 | 0.2406 2.4149 | −0.003 | 0.0011 |
| Our DFT code | r2scan+rvv10 | 500 | Zr5N24Xe12Se4Cl12 | 31.537 | 7 | −130076.99295 | 0.2300 2.4038 | 0.004 | 0.0007 |
| Our DFT code | r2scan+rvv10 | 500 | Zr5N24Xe12Se4Cl12 | 31.548 | 7 | −130076.99344 | 0.2272 2.4016 | 0.001 | 0.0005 |
| Our DFT code | r2scan+rvv10 | 500 | Zr5N24Xe12Se4Cl12 | 31.549 | 7 | −130076.99361 | 0.2268 2.4017 | 0.000 | 0.0004 |
| Our DFT code | r2scan+rvv10 | 500 | Zr5N24Xe12Se4Cl12 | 31.645 | 7 | −130076.96472 | 0.2007 2.3809 | 0.002 | 0.0001 |
| Our DFT code | r2scan+rvv10 | 500 | Zr5N24Xe12Se4Cl12 | 31.633 | 7 | −130076.97754 | 0.2093 2.3820 | −0.001 | 0.0008 |
| Our DFT code | r2scan+rvv10 | 500 | Zr5N24Xe12Se4Cl12 | 31.626 | 7 | −130076.98755 | 0.2163 2.3823 | −0.004 | 0.0005 |
| Our DFT code | r2scan+rvv10 | 500 | Zr5N24Xe12Se4Cl12 | 31.662 | 7 | −130076.99695 | 0.2144 2.3713 | −0.003 | 0.0011 |
| Our DFT code | r2scan+rvv10 | 500 | Zr5N24Xe12Se4Cl12 | 31.671 | 7 | −130076.99745 | 0.2122 2.3689 | −0.000 | 0.0005 |
| Our DFT code | r2scan+rvv10 | 500 | Zr5N24Xe12Se4Cl12 | 31.500 | 7 | −130077.01187 | 0.2402 2.4101 | −0.001 | 0.0002 |
| Our DFT code | r2scan+rvv10 | 500 | Zr5N24Xe12Se4Cl12 | 31.493 | 7 | −130077.01201 | 0.2422 2.4119 | 0.000 | 0.0003 |
| Our DFT code | r2scan+rvv10 | 500 | Zr5N24Xe12Se4Cl12 | 31.597 | 7 | −130076.97776 | 0.2130 2.3915 | 0.001 | 0.0002 |
| Our DFT code | r2scan+rvv10 | 500 | Zr5N24Xe12Se4Cl12 | 31.591 | 7 | −130076.97886 | 0.2150 2.3901 | −0.002 | 0.0005 |
| Our DFT code | r2scan+rvv10 | 500 | Zr5N24Xe12Se4Cl12 | 31.579 | 7 | −130076.98827 | 0.2214 2.3920 | −0.002 | 0.0002 |
| Our DFT code | r2scan+rvv10 | 500 | Zr5N24Xe12Se4Cl12 | 31.568 | 7 | −130076.99697 | 0.2285 2.3941 | −0.003 | 0.0007 |
| Our DFT code | r2scan+rvv10 | 500 | Zr5N24Xe12Se4Cl12 | 31.618 | 7 | −130077.00500 | 0.2227 2.3815 | −0.001 | 0.0003 |
| Our DFT code | r2scan+rvv10 | 500 | Zr5N24Xe12Se4Cl12 | 31.651 | 7 | −130077.00636 | 0.2202 2.3752 | 0.003 | 0.0002 |
| Our DFT code | r2scan+rvv10 | 500 | Zr5N24Xe12Se4Cl12 | 31.726 | 7 | −130077.02125 | 0.1954 2.3470 | 0.009 | 0.0003 |
| Our DFT code | r2scan+rvv10 | 500 | Zr5N24Xe12Se4Cl12 | 31.800 | 7 | −130077.02541 | 0.1718 2.3282 | 0.008 | 0.0005 |
| Our DFT code | r2scan+rvv10 | 500 | Zr5N24Xe12Se4Cl12 | 31.815 | 7 | −130077.02906 | 0.1636 2.3183 | 0.007 | 0.0004 |
| Our DFT code | r2scan+rvv10 | 500 | Zr5N24Xe12Se4Cl12 | 31.813 | 7 | −130077.03092 | 0.1596 2.3133 | 0.006 | 0.0007 |
| Our DFT code | r2scan+rvv10 | 500 | Zr5N24Xe12Se4Cl12 | 31.801 | 7 | −130077.03138 | 0.1631 2.3169 | 0.002 | 0.0005 |
| Our DFT code | r2scan+rvv10 | 500 | Zr5N24Xe12Se4Cl12 | 31.797 | 7 | −130077.03163 | 0.1648 2.3192 | 0.000 | 0.0004 |
| Our DFT code | r2scan+rvv10 | 500 | Zr5N24Xe12Se4Cl12 | 31.472 | 7 | −130077.02126 | 0.2473 2.4156 | −0.000 | 0.0006 |
| Our DFT code | r2scan+rvv10 | 500 | Zr5N24Xe12Se4Cl12 | 31.521 | 7 | −130077.00252 | 0.2348 2.4069 | 0.000 | 0.0004 |
| Our DFT code | r2scan+rvv10 | 500 | Zr5N24Xe12Se4Cl12 | 31.522 | 7 | −130077.00255 | 0.2347 2.4064 | −0.000 | 0.0005 |
